# A search for spin spirals for CrCl3: Cr2SnCl10

Its self-consistent runs, the preliminary ones and those for corrections included. Energies and band edges depend on the program, functional, cutoff and k-points. A gap that is reported also takes in k-points off these meshes
| Program | Functional | Cutoff (eV) | Cell | Å³/atom | k-points | Energy (eV) | Band edges on its mesh (eV) | Pressure (GPa) | Largest force (eV/Å) |
| --- | --- | --- | --- | --- | --- | --- | --- | --- | --- |
| Our DFT code | r2scan+rvv10 (spin) | 500 | Cr2Cl6 | 22.079 | 18 | −13273.30302 | 3.4298 6.1453 | −0.057 | 0.0241 |
| Our DFT code | r2scan+rvv10 (spin) | 500 | Cr4Cl12 | 22.079 | 9 | −26546.65036 | 3.5809 6.1679 | −0.008 | 0.0065 |
| Our DFT code | r2scan+rvv10 (spin) | 500 | Cr4Cl12 | 22.079 | 9 | −26546.60505 | 3.4285 6.1114 | −0.056 | 0.0232 |
| Our DFT code | r2scan+rvv10 (spin) | 500 | Cr4Cl12 | 22.079 | 26 | −26546.63439 | 3.4374 6.1159 | −0.029 | 0.0305 |
| Our DFT code | r2scan+rvv10 (spin) | 500 | Cr4Cl12 | 22.079 | 26 | −26546.61501 | 3.5340 6.0997 | −0.031 | 0.0307 |
| Our DFT code | r2scan+rvv10 (spin) | 500 | Cr4Cl12 | 22.079 | 26 | −26546.61605 | 3.5297 6.0899 | −0.033 | 0.0315 |
| Our DFT code | r2scan+rvv10 (spin) | 500 | Cr4Cl12 | 22.079 | 26 | −26546.63407 | 3.4824 6.1187 | −0.025 | 0.0306 |
| Our DFT code | r2scan+rvv10 (spin) | 500 | Cr8Cl24 | 22.079 | 5 | −53093.25527 | 3.5835 6.1107 | −0.029 | 0.0236 |
| Our DFT code | r2scan+rvv10 (spin) | 500 | Cr8Cl24 | 22.079 | 5 | −53093.25772 | 3.5808 6.1138 | −0.030 | 0.0250 |
| Our DFT code | r2scan+rvv10 (spin) | 500 | Cr2Cl6 | 22.079 | 18 | −13273.32582 | 3.6016 6.0867 | 0.000 | 0.0056 |
| Our DFT code | r2scan+rvv10 (spin) | 500 | Cr4Cl12 | 22.079 | 9 | −26546.65164 | 3.6016 6.0867 | 0.000 | 0.0056 |
| Our DFT code | r2scan+rvv10 (spin) | 500 | Cr4Cl12 | 22.079 | 26 | −26546.65164 | 3.6328 6.0868 | 0.000 | 0.0056 |
| Our DFT code | r2scan+rvv10 (spin) | 500 | Cr4Cl12 | 22.079 | 26 | −26546.65162 | 3.6443 6.0780 | 0.000 | 0.0056 |
| Our DFT code | r2scan+rvv10 (spin) | 500 | Cr8Cl24 | 22.079 | 5 | −53093.30322 | 3.6208 6.0882 | 0.000 | 0.0056 |
| Our DFT code | r2scan+rvv10 (non-collinear) | 500 | Cr12Cl36 | 22.079 | 5 | −79639.95384 | 3.6202 6.0913 |  |  |
| Our DFT code | r2scan+rvv10 (spin) | 500 | Cr2Cl6 | 22.079 | 28 | −13273.32580 | 3.6236 6.0866 | 0.000 | 0.0056 |

Further known sources of error: the PAW files or their frozen cores.
